# More states and competing phases in DFT: GdHoScSnBr11

DFT here is VASP in r²SCAN+rVV10.

S2, as DFT relaxed it:
P-1; a 6.723, b 15.442, c 18.101, α 93.2, β 97.8, γ 97.2
Gd 2i 0.974 0.450 0.620
Gd 2i 0.474 0.951 0.620
Ho 2i 0.775 0.412 0.134
Ho 2i 0.516 0.156 0.135
Sc 2i 0.023 0.662 0.139
Sc 2i 0.269 0.907 0.139
Sn 2i 0.812 0.299 0.387
Sn 2i 0.313 0.799 0.386
Br 2i 0.088 0.316 0.728
Br 2i 0.608 0.685 0.903
Br 2i 0.680 0.455 0.274
Br 2i 0.580 0.372 0.635
Br 2i 0.740 0.468 0.469
Br 2i 0.616 0.243 0.816
Br 2i 0.870 0.370 0.995
Br 2i 0.030 0.293 0.533
Br 2i 0.184 0.390 0.358
Br 2i 0.338 0.429 0.911
Br 2i 0.846 0.487 0.821
Br 2i 0.595 0.818 0.725
Br 2i 0.094 0.187 0.901
Br 2i 0.180 0.951 0.271
Br 2i 0.082 0.873 0.636
Br 2i 0.239 0.968 0.468
Br 2i 0.107 0.745 0.817
Br 2i 0.374 0.872 0.005
Br 2i 0.526 0.794 0.532
Br 2i 0.686 0.889 0.360
Br 2i 0.857 0.946 0.910
Br 2i 0.362 0.002 0.821
Gd has 7 Br at 2.82–3.03 Å; Ho has 6 Br at 2.75–2.80 Å; Sc has 6 Br at 2.62–2.68 Å; Sn has 6 Br at 2.82–3.37 Å (uncounted ones from 3.40).

The relaxation of S2 on the coarser k-mesh, printed by the script:
step    energy/eV  volume/Å³  force/(eV/Å)  pressure/GPa  cycles
   1  -1125.94191   1821.622        0.1279         0.499      32
   2  -1125.95258   1851.967        0.1209         0.189      21
   3  -1125.99004   1842.055        0.0242        -0.005      22

VASP's OSZICAR for S2, on the final 4×2×2 k-mesh:
       N       E                     dE             d eps       ncg     rms          rms(c)
DAV:   1     0.709873636772E+04    0.70987E+04   -0.19814E+05 29930   0.452E+03
DAV:   2     0.248186065217E+04   -0.46169E+04   -0.38847E+04 29820   0.167E+03
DAV:   3    -0.662597945199E+02   -0.25481E+04   -0.23667E+04 31460   0.583E+02
DAV:   4    -0.995782957124E+03   -0.92952E+03   -0.87105E+03 32340   0.360E+02
DAV:   5    -0.117949790027E+04   -0.18371E+03   -0.18096E+03 31640   0.228E+02
DAV:   6    -0.123118562843E+04   -0.51688E+02   -0.51197E+02 32640   0.121E+02    0.505E+02
DAV:   7    -0.112460418679E+04    0.10658E+03   -0.17863E+02 31530   0.854E+01    0.183E+02
DAV:   8    -0.112644623823E+04   -0.18421E+01   -0.43345E+01 32560   0.460E+01    0.153E+02
DAV:   9    -0.112414959620E+04    0.22966E+01   -0.40946E+01 32290   0.294E+01    0.876E+01
DAV:  10    -0.112624020312E+04   -0.20906E+01   -0.14983E+01 32390   0.190E+01    0.935E+01
DAV:  11    -0.112597188147E+04    0.26832E+00   -0.27144E+00 32580   0.101E+01    0.391E+01
DAV:  12    -0.112595323239E+04    0.18649E-01   -0.12822E+00 32210   0.442E+00    0.827E+00
DAV:  13    -0.112598424254E+04   -0.31010E-01   -0.36483E-01 32000   0.290E+00    0.379E+00
DAV:  14    -0.112597804890E+04    0.61936E-02   -0.21555E-01 32620   0.168E+00    0.484E+00
DAV:  15    -0.112599092132E+04   -0.12872E-01   -0.12098E-01 32410   0.134E+00    0.535E-01
DAV:  16    -0.112599788019E+04   -0.69589E-02   -0.67325E-02 32640   0.999E-01    0.866E-01
DAV:  17    -0.112600163474E+04   -0.37546E-02   -0.43087E-02 32640   0.813E-01    0.678E-01
DAV:  18    -0.112600448241E+04   -0.28477E-02   -0.30445E-02 32640   0.610E-01    0.418E-01
DAV:  19    -0.112600652472E+04   -0.20423E-02   -0.20573E-02 32640   0.572E-01    0.267E-01
DAV:  20    -0.112600796362E+04   -0.14389E-02   -0.14462E-02 32640   0.418E-01    0.170E-01
DAV:  21    -0.112600901166E+04   -0.10480E-02   -0.10531E-02 32620   0.391E-01    0.779E-02
DAV:  22    -0.112600972521E+04   -0.71355E-03   -0.71759E-03 32640   0.301E-01    0.803E-02
DAV:  23    -0.112601022438E+04   -0.49917E-03   -0.50101E-03 32640   0.264E-01    0.682E-02
DAV:  24    -0.112601057758E+04   -0.35321E-03   -0.35965E-03 32560   0.206E-01    0.527E-02
DAV:  25    -0.112601082181E+04   -0.24423E-03   -0.24753E-03 31840   0.183E-01    0.533E-02
DAV:  26    -0.112601099223E+04   -0.17042E-03   -0.17461E-03 30880   0.141E-01    0.244E-02
DAV:  27    -0.112601111427E+04   -0.12205E-03   -0.12296E-03 28860   0.132E-01    0.136E-02
DAV:  28    -0.112601119911E+04   -0.84834E-04   -0.84837E-04 26200   0.995E-02    0.140E-02
DAV:  29    -0.112601125761E+04   -0.58505E-04   -0.58672E-04 23530   0.882E-02    0.164E-02
DAV:  30    -0.112601129953E+04   -0.41913E-04   -0.41765E-04 20330   0.674E-02    0.190E-02
DAV:  31    -0.112601132650E+04   -0.26973E-04   -0.27307E-04 17990   0.654E-02    0.204E-02
DAV:  32    -0.112601134429E+04   -0.17793E-04   -0.17930E-04 16380   0.475E-02
   1 F= -.11260113E+04 E0= -.11260113E+04  d E =-.484122E-22  mag=    28.0000

S4, as DFT relaxed it:
P-1; a 6.705, b 8.036, c 18.078, α 83.6, β 82.1, γ 72.6
Gd 2i 0.477 0.599 0.620
Ho 2i 0.636 0.682 0.135
Sc 2i 0.642 0.182 0.139
Sn 2i 0.488 0.902 0.386
Br 2i 0.227 0.865 0.728
Br 2i 0.082 0.118 0.901
Br 2i 0.777 0.591 0.274
Br 2i 0.793 0.756 0.635
Br 2i 0.729 0.565 0.469
Br 2i 0.632 0.001 0.815
Br 2i 0.495 0.762 0.996
Br 2i 0.265 0.913 0.533
Br 2i 0.205 0.721 0.358
Br 2i 0.090 0.634 0.911
Br 2i 0.642 0.520 0.821
Gd has 7 Br at 2.82–3.02 Å; Ho has 6 Br at 2.75–2.80 Å; Sc has 6 Br at 2.62–2.68 Å; Sn has 6 Br at 2.84–3.36 Å (uncounted ones from 3.41).

The relaxation of S4 on the coarser k-mesh, printed by the script:
step   energy/eV  volume/Å³  force/(eV/Å)  pressure/GPa  cycles
   1  -562.95596    909.385        0.1278         0.526      32
   2  -562.95937    927.667        0.1228         0.159      21
   3  -562.97976     921.96         0.032         -0.05      20
   4  -562.98056    918.079        0.0193         0.008      14

VASP's OSZICAR for S4, on the final 4×3×2 k-mesh:
       N       E                     dE             d eps       ncg     rms          rms(c)
DAV:   1     0.327877093081E+04    0.32788E+04   -0.10286E+05 17976   0.445E+03
DAV:   2     0.535850224927E+03   -0.27429E+04   -0.25197E+04 19176   0.133E+03
DAV:   3    -0.379690023927E+03   -0.91554E+03   -0.86245E+03 19160   0.450E+02
DAV:   4    -0.582186057473E+03   -0.20250E+03   -0.19402E+03 19144   0.239E+02
DAV:   5    -0.615282484455E+03   -0.33096E+02   -0.32558E+02 19264   0.980E+01
DAV:   6    -0.621318482845E+03   -0.60360E+01   -0.59395E+01 19264   0.530E+01    0.139E+02
DAV:   7    -0.563899147922E+03    0.57419E+02   -0.41547E+01 18152   0.510E+01    0.754E+01
DAV:   8    -0.563463050888E+03    0.43610E+00   -0.10040E+01 18312   0.217E+01    0.716E+01
DAV:   9    -0.562638185818E+03    0.82487E+00   -0.75255E+00 18944   0.133E+01    0.591E+01
DAV:  10    -0.562905730863E+03   -0.26755E+00   -0.58938E+00 18600   0.113E+01    0.259E+01
DAV:  11    -0.562970871410E+03   -0.65141E-01   -0.13336E+00 18760   0.795E+00    0.155E+01
DAV:  12    -0.562996020290E+03   -0.25149E-01   -0.30026E-01 18904   0.330E+00    0.369E+00
DAV:  13    -0.563002496482E+03   -0.64762E-02   -0.13052E-01 19136   0.182E+00    0.304E+00
DAV:  14    -0.563005719040E+03   -0.32226E-02   -0.66443E-02 19248   0.120E+00    0.270E+00
DAV:  15    -0.563008957108E+03   -0.32381E-02   -0.37325E-02 19224   0.924E-01    0.137E+00
DAV:  16    -0.563011025976E+03   -0.20689E-02   -0.21160E-02 19256   0.663E-01    0.346E-01
DAV:  17    -0.563012288799E+03   -0.12628E-02   -0.13522E-02 19264   0.531E-01    0.723E-02
DAV:  18    -0.563013142172E+03   -0.85337E-03   -0.86793E-03 19256   0.413E-01    0.627E-02
DAV:  19    -0.563013713519E+03   -0.57135E-03   -0.57506E-03 19264   0.337E-01    0.763E-02
DAV:  20    -0.563014108645E+03   -0.39513E-03   -0.39549E-03 19248   0.270E-01    0.344E-02
DAV:  21    -0.563014369130E+03   -0.26048E-03   -0.26294E-03 19232   0.230E-01    0.613E-02
DAV:  22    -0.563014540875E+03   -0.17175E-03   -0.17301E-03 19216   0.173E-01    0.752E-02
DAV:  23    -0.563014654878E+03   -0.11400E-03   -0.11456E-03 19200   0.149E-01    0.592E-02
DAV:  24    -0.563014729123E+03   -0.74245E-04   -0.73973E-04 18960   0.114E-01    0.521E-02
DAV:  25    -0.563014777840E+03   -0.48718E-04   -0.49276E-04 18296   0.962E-02    0.484E-02
DAV:  26    -0.563014808181E+03   -0.30340E-04   -0.31183E-04 16680   0.809E-02    0.341E-02
DAV:  27    -0.563014826295E+03   -0.18114E-04   -0.18877E-04 14720   0.656E-02    0.107E-02
DAV:  28    -0.563014837790E+03   -0.11495E-04   -0.11265E-04 12056   0.487E-02    0.438E-03
DAV:  29    -0.563014845047E+03   -0.72573E-05   -0.70892E-05 10540   0.439E-02
   1 F= -.56301485E+03 E0= -.56301485E+03  d E =-.107218E-16  mag=    14.0000

S12, as DFT relaxed it:
P-1; a 6.717, b 8.040, c 18.094, α 96.4, β 94.2, γ 107.3
Gd 2i 0.477 0.588 0.880
Ho 2i 0.639 0.251 0.366
Sc 2i 0.360 0.252 0.638
Sn 2i 0.512 0.102 0.886
Br 2i 0.225 0.728 0.774
Br 2i 0.090 0.408 0.588
Br 2i 0.917 0.067 0.402
Br 2i 0.794 0.901 0.864
Br 2i 0.732 0.203 0.032
Br 2i 0.641 0.571 0.678
Br 2i 0.369 0.911 0.315
Br 2i 0.498 0.241 0.504
Br 2i 0.228 0.270 0.771
Br 2i 0.792 0.426 0.860
Br 2i 0.730 0.679 0.032
Gd has 7 Br at 2.82–3.02 Å; Ho has 6 Br at 2.75–2.80 Å; Sc has 6 Br at 2.62–2.68 Å; Sn has 7 Br at 2.83–3.39 Å.

The relaxation of S12 on the coarser k-mesh, printed by the script:
step   energy/eV  volume/Å³  force/(eV/Å)  pressure/GPa  cycles
   1  -562.94501    909.867        0.1122         0.527      32
   2  -562.95029    928.164        0.1038          0.15      21
   3  -562.96954     921.04        0.0215         0.003      20

VASP's OSZICAR for S12, on the final 4×3×2 k-mesh:
       N       E                     dE             d eps       ncg     rms          rms(c)
DAV:   1     0.328446966344E+04    0.32845E+04   -0.10285E+05 17800   0.445E+03
DAV:   2     0.536906966086E+03   -0.27476E+04   -0.25259E+04 19184   0.130E+03
DAV:   3    -0.379825423251E+03   -0.91673E+03   -0.86338E+03 19232   0.451E+02
DAV:   4    -0.581543953195E+03   -0.20172E+03   -0.19279E+03 19096   0.238E+02
DAV:   5    -0.615226114756E+03   -0.33682E+02   -0.33144E+02 19264   0.988E+01
DAV:   6    -0.621312012284E+03   -0.60859E+01   -0.59926E+01 19248   0.528E+01    0.136E+02
DAV:   7    -0.563905310572E+03    0.57407E+02   -0.41665E+01 18168   0.511E+01    0.746E+01
DAV:   8    -0.563445071286E+03    0.46024E+00   -0.99623E+00 18360   0.218E+01    0.712E+01
DAV:   9    -0.562682697661E+03    0.76237E+00   -0.70986E+00 18992   0.128E+01    0.605E+01
DAV:  10    -0.562887999387E+03   -0.20530E+00   -0.61794E+00 18536   0.114E+01    0.297E+01
DAV:  11    -0.562957227103E+03   -0.69228E-01   -0.14546E+00 18688   0.810E+00    0.155E+01
DAV:  12    -0.562981835931E+03   -0.24609E-01   -0.31050E-01 18752   0.345E+00    0.298E+00
DAV:  13    -0.562991710319E+03   -0.98744E-02   -0.12971E-01 19180   0.176E+00    0.257E+00
DAV:  14    -0.562994647583E+03   -0.29373E-02   -0.63859E-02 19248   0.120E+00    0.235E+00
DAV:  15    -0.562997502238E+03   -0.28547E-02   -0.37152E-02 19212   0.893E-01    0.129E+00
DAV:  16    -0.562999559821E+03   -0.20576E-02   -0.20318E-02 19248   0.662E-01    0.207E-01
DAV:  17    -0.563000740936E+03   -0.11811E-02   -0.12778E-02 19216   0.508E-01    0.131E-01
DAV:  18    -0.563001542323E+03   -0.80139E-03   -0.83381E-03 19240   0.409E-01    0.706E-02
DAV:  19    -0.563002082852E+03   -0.54053E-03   -0.54570E-03 19232   0.330E-01    0.496E-02
DAV:  20    -0.563002459131E+03   -0.37628E-03   -0.37718E-03 19232   0.263E-01    0.280E-02
DAV:  21    -0.563002706276E+03   -0.24714E-03   -0.25138E-03 19208   0.226E-01    0.627E-02
DAV:  22    -0.563002871697E+03   -0.16542E-03   -0.16750E-03 19200   0.172E-01    0.686E-02
DAV:  23    -0.563002983479E+03   -0.11178E-03   -0.11197E-03 19128   0.147E-01    0.460E-02
DAV:  24    -0.563003056980E+03   -0.73501E-04   -0.73283E-04 18800   0.111E-01    0.441E-02
DAV:  25    -0.563003107179E+03   -0.50199E-04   -0.50368E-04 17996   0.949E-02    0.456E-02
DAV:  26    -0.563003136724E+03   -0.29545E-04   -0.30444E-04 16288   0.814E-02    0.401E-02
DAV:  27    -0.563003155103E+03   -0.18379E-04   -0.18257E-04 13700   0.611E-02    0.283E-02
DAV:  28    -0.563003166361E+03   -0.11258E-04   -0.11049E-04 11920   0.516E-02    0.212E-02
DAV:  29    -0.563003173710E+03   -0.73484E-05   -0.67956E-05 10536   0.434E-02
   1 F= -.56300317E+03 E0= -.56300317E+03  d E =-.150400E-32  mag=    14.0000

S259, as DFT relaxed it:
P1; a 6.679, b 7.964, c 18.141, α 77.3, β 81.6, γ 72.8
Gd 0.626 0.645 0.892
Gd 0.628 0.150 0.892
Ho 0.525 0.298 0.141
Ho 0.666 0.512 0.643
Sc 0.783 0.856 0.398
Sc 0.783 0.355 0.399
Sn 0.640 0.016 0.644
Sn 0.499 0.805 0.137
Br 0.369 0.916 0.985
Br 0.200 0.139 0.158
Br 0.907 0.732 0.536
Br 0.058 0.051 0.371
Br 0.938 0.818 0.895
Br 0.864 0.657 0.733
Br 0.776 0.039 0.057
Br 0.517 0.149 0.444
Br 0.675 0.976 0.258
Br 0.421 0.995 0.798
Br 0.349 0.833 0.624
Br 0.372 0.412 0.985
Br 0.198 0.605 0.153
Br 0.909 0.279 0.536
Br 0.047 0.560 0.357
Br 0.943 0.317 0.895
Br 0.866 0.179 0.732
Br 0.773 0.518 0.056
Br 0.507 0.657 0.432
Br 0.667 0.430 0.259
Br 0.421 0.496 0.797
Br 0.352 0.367 0.624
Gd has 8 Br at 2.82–3.16 Å; Ho has 7 Br at 2.77–3.02 Å; Sc has 6 Br at 2.63–2.69 Å; Sn has 7 Br at 2.86–3.32 Å.

The relaxation of S259 on the coarser k-mesh, printed by the script:
step   energy/eV  volume/Å³  force/(eV/Å)  pressure/GPa  cycles
   1   -562.7296    882.337        0.1077         0.634      32
   2  -562.74065    900.063         0.104         0.249      21
   3  -562.75716    895.748        0.0231        -0.005      24

VASP's OSZICAR for S259, on the final 4×3×2 k-mesh:
       N       E                     dE             d eps       ncg     rms          rms(c)
DAV:   1     0.329875545025E+04    0.32988E+04   -0.10292E+05 17784   0.454E+03
DAV:   2     0.549273942872E+03   -0.27495E+04   -0.25261E+04 19128   0.132E+03
DAV:   3    -0.375689383199E+03   -0.92496E+03   -0.87180E+03 19204   0.457E+02
DAV:   4    -0.581565338704E+03   -0.20588E+03   -0.19540E+03 19160   0.240E+02
DAV:   5    -0.614817399325E+03   -0.33252E+02   -0.32669E+02 19264   0.971E+01
DAV:   6    -0.621057834816E+03   -0.62404E+01   -0.61346E+01 19264   0.535E+01    0.138E+02
DAV:   7    -0.563673872785E+03    0.57384E+02   -0.42897E+01 18120   0.515E+01    0.743E+01
DAV:   8    -0.563249651061E+03    0.42422E+00   -0.10122E+01 18456   0.222E+01    0.709E+01
DAV:   9    -0.562530241165E+03    0.71941E+00   -0.67036E+00 19080   0.129E+01    0.598E+01
DAV:  10    -0.562676892894E+03   -0.14665E+00   -0.62595E+00 18648   0.116E+01    0.288E+01
DAV:  11    -0.562747114375E+03   -0.70221E-01   -0.15176E+00 18732   0.806E+00    0.162E+01
DAV:  12    -0.562775947414E+03   -0.28833E-01   -0.31846E-01 18864   0.325E+00    0.328E+00
DAV:  13    -0.562783417225E+03   -0.74698E-02   -0.13444E-01 19204   0.182E+00    0.309E+00
DAV:  14    -0.562786550998E+03   -0.31338E-02   -0.67566E-02 19248   0.120E+00    0.260E+00
DAV:  15    -0.562789642373E+03   -0.30914E-02   -0.38466E-02 19224   0.900E-01    0.136E+00
DAV:  16    -0.562791729841E+03   -0.20875E-02   -0.21437E-02 19264   0.666E-01    0.385E-01
DAV:  17    -0.562792970896E+03   -0.12411E-02   -0.13336E-02 19232   0.513E-01    0.100E-01
DAV:  18    -0.562793786719E+03   -0.81582E-03   -0.85928E-03 19256   0.403E-01    0.699E-02
DAV:  19    -0.562794334572E+03   -0.54785E-03   -0.56055E-03 19240   0.319E-01    0.577E-02
DAV:  20    -0.562794701713E+03   -0.36714E-03   -0.37476E-03 19232   0.260E-01    0.245E-02
DAV:  21    -0.562794948593E+03   -0.24688E-03   -0.25183E-03 19240   0.217E-01    0.314E-02
DAV:  22    -0.562795114824E+03   -0.16623E-03   -0.16697E-03 19208   0.173E-01    0.552E-02
DAV:  23    -0.562795224152E+03   -0.10933E-03   -0.11171E-03 19128   0.140E-01    0.604E-02
DAV:  24    -0.562795297134E+03   -0.72981E-04   -0.73165E-04 18832   0.112E-01    0.528E-02
DAV:  25    -0.562795346551E+03   -0.49417E-04   -0.49874E-04 17852   0.902E-02    0.539E-02
DAV:  26    -0.562795377347E+03   -0.30796E-04   -0.30989E-04 16096   0.796E-02    0.521E-02
DAV:  27    -0.562795396003E+03   -0.18656E-04   -0.18921E-04 13436   0.602E-02    0.421E-02
DAV:  28    -0.562795407171E+03   -0.11168E-04   -0.11468E-04 11856   0.499E-02    0.245E-02
DAV:  29    -0.562795413511E+03   -0.63403E-05   -0.69292E-05 10384   0.413E-02
   1 F= -.56279541E+03 E0= -.56279541E+03  d E =-.926713E-35  mag=    14.0000

S337, as DFT relaxed it:
P1; a 6.751, b 8.015, c 18.419, α 83.8, β 83.0, γ 72.7
Gd 0.227 0.628 0.113
Gd 0.322 0.414 0.878
Ho 0.464 0.255 0.367
Ho 0.347 0.716 0.637
Sc 0.346 0.218 0.641
Sc 0.465 0.752 0.364
Sn 0.193 0.142 0.106
Sn 0.354 0.902 0.885
Br 0.380 0.793 0.226
Br 0.749 0.449 0.339
Br 0.141 0.252 0.772
Br 0.092 0.052 0.602
Br 0.901 0.943 0.127
Br 0.058 0.222 0.963
Br 0.186 0.577 0.399
Br 0.590 0.903 0.686
Br 0.572 0.188 0.511
Br 0.489 0.823 0.029
Br 0.648 0.098 0.865
Br 0.387 0.331 0.222
Br 0.739 0.934 0.331
Br 0.129 0.717 0.775
Br 0.097 0.527 0.597
Br 0.899 0.470 0.135
Br 0.065 0.694 0.965
Br 0.184 0.055 0.395
Br 0.598 0.384 0.683
Br 0.576 0.698 0.502
Br 0.484 0.347 0.028
Br 0.648 0.574 0.858
Gd has 7 Br at 2.83–3.03 Å; Ho has 6 Br at 2.76–2.80 Å; Sc has 6 Br at 2.64–2.69 Å; Sn has 7 Br at 2.83–3.39 Å.

The relaxation of S337 on the coarser k-mesh, printed by the script:
step   energy/eV  volume/Å³  force/(eV/Å)  pressure/GPa  cycles
   1  -562.69824    932.007        0.1204         0.503      32
   2  -562.70091    950.736        0.1119         0.173      21
   3  -562.72343    941.819        0.0197         0.013      21

VASP's OSZICAR for S337, on the final 4×3×2 k-mesh:
       N       E                     dE             d eps       ncg     rms          rms(c)
DAV:   1     0.327565739598E+04    0.32757E+04   -0.10255E+05 17840   0.444E+03
DAV:   2     0.554699778575E+03   -0.27210E+04   -0.24949E+04 19184   0.133E+03
DAV:   3    -0.371686321124E+03   -0.92639E+03   -0.87341E+03 19168   0.455E+02
DAV:   4    -0.579639361426E+03   -0.20795E+03   -0.19828E+03 19040   0.243E+02
DAV:   5    -0.614896042256E+03   -0.35257E+02   -0.34714E+02 19264   0.102E+02
DAV:   6    -0.621176456066E+03   -0.62804E+01   -0.61855E+01 19264   0.541E+01    0.144E+02
DAV:   7    -0.563648951696E+03    0.57528E+02   -0.41962E+01 18128   0.515E+01    0.765E+01
DAV:   8    -0.563207173618E+03    0.44178E+00   -0.10118E+01 18408   0.220E+01    0.722E+01
DAV:   9    -0.562302021653E+03    0.90515E+00   -0.83122E+00 18904   0.141E+01    0.575E+01
DAV:  10    -0.562677116356E+03   -0.37509E+00   -0.58856E+00 18832   0.112E+01    0.246E+01
DAV:  11    -0.562717350117E+03   -0.40234E-01   -0.12242E+00 18656   0.793E+00    0.159E+01
DAV:  12    -0.562743300962E+03   -0.25951E-01   -0.28964E-01 18968   0.313E+00    0.414E+00
DAV:  13    -0.562746699556E+03   -0.33986E-02   -0.12996E-01 19184   0.183E+00    0.349E+00
DAV:  14    -0.562750199320E+03   -0.34998E-02   -0.66168E-02 19256   0.115E+00    0.275E+00
DAV:  15    -0.562753846395E+03   -0.36471E-02   -0.36154E-02 19208   0.929E-01    0.110E+00
DAV:  16    -0.562755846338E+03   -0.19999E-02   -0.20745E-02 19256   0.648E-01    0.327E-01
DAV:  17    -0.562757097169E+03   -0.12508E-02   -0.13511E-02 19240   0.533E-01    0.725E-02
DAV:  18    -0.562757930352E+03   -0.83318E-03   -0.84370E-03 19248   0.413E-01    0.668E-02
DAV:  19    -0.562758491703E+03   -0.56135E-03   -0.55793E-03 19256   0.336E-01    0.925E-02
DAV:  20    -0.562758876163E+03   -0.38446E-03   -0.37954E-03 19248   0.269E-01    0.388E-02
DAV:  21    -0.562759128259E+03   -0.25210E-03   -0.25364E-03 19232   0.228E-01    0.551E-02
DAV:  22    -0.562759303441E+03   -0.17518E-03   -0.17505E-03 19184   0.175E-01    0.806E-02
DAV:  23    -0.562759417515E+03   -0.11407E-03   -0.11441E-03 19164   0.152E-01    0.601E-02
DAV:  24    -0.562759492969E+03   -0.75454E-04   -0.75206E-04 18888   0.113E-01    0.517E-02
DAV:  25    -0.562759542658E+03   -0.49689E-04   -0.50309E-04 18332   0.994E-02    0.379E-02
DAV:  26    -0.562759573848E+03   -0.31191E-04   -0.31644E-04 16488   0.794E-02    0.208E-02
DAV:  27    -0.562759593407E+03   -0.19558E-04   -0.19699E-04 14432   0.655E-02    0.107E-02
DAV:  28    -0.562759605490E+03   -0.12083E-04   -0.12031E-04 12304   0.517E-02    0.669E-03
DAV:  29    -0.562759612834E+03   -0.73446E-05   -0.72511E-05 10764   0.434E-02
   1 F= -.56275961E+03 E0= -.56275961E+03  d E =-.178164E-11  mag=    14.0000

S385, as DFT relaxed it:
P-1; a 6.723, b 7.961, c 18.131, α 82.2, β 80.4, γ 72.7
Gd 2i 0.464 0.595 0.628
Ho 2i 0.533 0.906 0.373
Sc 2i 0.680 0.185 0.145
Sn 2i 0.664 0.700 0.127
Br 2i 0.188 0.891 0.715
Br 2i 0.031 0.106 0.892
Br 2i 0.796 0.621 0.279
Br 2i 0.777 0.769 0.624
Br 2i 0.718 0.583 0.465
Br 2i 0.595 0.995 0.785
Br 2i 0.486 0.756 0.973
Br 2i 0.285 0.920 0.532
Br 2i 0.226 0.736 0.371
Br 2i 0.046 0.636 0.897
Br 2i 0.594 0.533 0.789
Gd has 8 Br at 2.83–3.16 Å; Ho has 8 Br at 2.79–3.09 Å; Sc has 6 Br at 2.50–2.76 Å; Sn has 6 Br at 2.84–3.15 Å.

The relaxation of S385 on the coarser k-mesh, printed by the script:
step   energy/eV  volume/Å³  force/(eV/Å)  pressure/GPa  cycles
   1   -562.6265    898.715        0.1226         0.592      33
   2  -562.63269    916.785        0.1135         0.206      20
   3  -562.65431    909.686        0.0195         0.013      19

VASP's OSZICAR for S385, on the final 4×3×2 k-mesh:
       N       E                     dE             d eps       ncg     rms          rms(c)
DAV:   1     0.329801830567E+04    0.32980E+04   -0.10273E+05 17752   0.445E+03
DAV:   2     0.547735261458E+03   -0.27503E+04   -0.25249E+04 19208   0.133E+03
DAV:   3    -0.370884876774E+03   -0.91862E+03   -0.86589E+03 19152   0.454E+02
DAV:   4    -0.579068048483E+03   -0.20818E+03   -0.19720E+03 19088   0.241E+02
DAV:   5    -0.614030130834E+03   -0.34962E+02   -0.34358E+02 19264   0.987E+01
DAV:   6    -0.620476688019E+03   -0.64466E+01   -0.63408E+01 19264   0.537E+01    0.139E+02
DAV:   7    -0.563189315749E+03    0.57287E+02   -0.42577E+01 18072   0.515E+01    0.736E+01
DAV:   8    -0.562960893785E+03    0.22842E+00   -0.10743E+01 18512   0.221E+01    0.709E+01
DAV:   9    -0.562460135167E+03    0.50076E+00   -0.64239E+00 19200   0.126E+01    0.606E+01
DAV:  10    -0.562503658157E+03   -0.43523E-01   -0.61969E+00 18888   0.112E+01    0.292E+01
DAV:  11    -0.562620951252E+03   -0.11729E+00   -0.14905E+00 19016   0.712E+00    0.164E+01
DAV:  12    -0.562660301818E+03   -0.39351E-01   -0.33795E-01 18840   0.325E+00    0.171E+00
DAV:  13    -0.562669252221E+03   -0.89504E-02   -0.14282E-01 19256   0.174E+00    0.298E+00
DAV:  14    -0.562673705293E+03   -0.44531E-02   -0.70622E-02 19240   0.122E+00    0.220E+00
DAV:  15    -0.562677104911E+03   -0.33996E-02   -0.41883E-02 19112   0.887E-01    0.107E+00
DAV:  16    -0.562679367043E+03   -0.22621E-02   -0.23145E-02 19248   0.686E-01    0.345E-01
DAV:  17    -0.562680704381E+03   -0.13373E-02   -0.14705E-02 19192   0.512E-01    0.130E-01
DAV:  18    -0.562681600206E+03   -0.89582E-03   -0.94902E-03 19248   0.423E-01    0.813E-02
DAV:  19    -0.562682203958E+03   -0.60375E-03   -0.62745E-03 19256   0.336E-01    0.501E-02
DAV:  20    -0.562682637232E+03   -0.43327E-03   -0.43851E-03 19264   0.275E-01    0.244E-02
DAV:  21    -0.562682922585E+03   -0.28535E-03   -0.28991E-03 19220   0.232E-01    0.386E-02
DAV:  22    -0.562683117762E+03   -0.19518E-03   -0.19667E-03 19096   0.178E-01    0.682E-02
DAV:  23    -0.562683250277E+03   -0.13251E-03   -0.13327E-03 19012   0.155E-01    0.507E-02
DAV:  24    -0.562683338210E+03   -0.87933E-04   -0.87849E-04 18792   0.114E-01    0.499E-02
DAV:  25    -0.562683398303E+03   -0.60093E-04   -0.60191E-04 18400   0.101E-01    0.489E-02
DAV:  26    -0.562683433908E+03   -0.35605E-04   -0.38330E-04 16480   0.799E-02    0.384E-02
DAV:  27    -0.562683454370E+03   -0.20462E-04   -0.24066E-04 14480   0.673E-02    0.311E-02
DAV:  28    -0.562683465741E+03   -0.11371E-04   -0.14779E-04 12392   0.556E-02    0.259E-02
DAV:  29    -0.562683472833E+03   -0.70920E-05   -0.88424E-05 10728   0.451E-02
   1 F= -.56268347E+03 E0= -.56268347E+03  d E =-.337942E-24  mag=    14.0000

S424, as DFT relaxed it:
P1; a 7.554, b 10.455, c 13.300, α 96.4, β 100.6, γ 110.0
Gd 0.727 0.222 0.247
Gd 0.190 0.681 0.223
Ho 0.686 0.676 0.221
Ho 0.231 0.226 0.249
Sc 0.812 0.258 0.726
Sc 0.105 0.643 0.744
Sn 0.685 0.833 0.765
Sn 0.232 0.068 0.705
Br 0.428 0.070 0.344
Br 0.779 0.661 0.629
Br 0.970 0.822 0.119
Br 0.606 0.427 0.349
Br 0.016 0.749 0.381
Br 0.804 0.470 0.125
Br 0.389 0.155 0.089
Br 0.591 0.123 0.844
Br 0.904 0.493 0.861
Br 0.488 0.276 0.623
Br 0.136 0.868 0.864
Br 0.947 0.081 0.351
Br 0.326 0.778 0.626
Br 0.489 0.833 0.126
Br 0.113 0.432 0.345
Br 0.528 0.748 0.381
Br 0.311 0.475 0.121
Br 0.901 0.154 0.089
Br 0.138 0.240 0.841
Br 0.429 0.625 0.847
Br 0.013 0.408 0.609
Br 0.781 0.034 0.606
Gd has 7 Br at 2.81–3.16 Å; Ho has 7 Br at 2.77–3.22 Å; Sc has 6 Br at 2.60–2.73 Å; Sn has 5 Br at 2.76–3.29 Å.

The relaxation of S424 on the coarser k-mesh, printed by the script:
step   energy/eV  volume/Å³  force/(eV/Å)  pressure/GPa  cycles
   1  -562.67062    944.042        0.1203         0.467      32
   2  -562.67122    963.026        0.1223         0.193      22
   3  -562.69239    952.778        0.0264         0.008      22

VASP's OSZICAR for S424, on the final 4×3×2 k-mesh:
       N       E                     dE             d eps       ncg     rms          rms(c)
DAV:   1     0.329256021554E+04    0.32926E+04   -0.10231E+05 17712   0.442E+03
DAV:   2     0.546767933868E+03   -0.27458E+04   -0.25239E+04 19136   0.129E+03
DAV:   3    -0.373679711004E+03   -0.92045E+03   -0.86649E+03 19128   0.447E+02
DAV:   4    -0.579806681963E+03   -0.20613E+03   -0.19707E+03 19064   0.241E+02
DAV:   5    -0.614434326821E+03   -0.34628E+02   -0.34060E+02 19264   0.993E+01
DAV:   6    -0.620689252305E+03   -0.62549E+01   -0.61583E+01 19264   0.535E+01    0.144E+02
DAV:   7    -0.563302442312E+03    0.57387E+02   -0.42689E+01 18128   0.506E+01    0.764E+01
DAV:   8    -0.562992316938E+03    0.31013E+00   -0.98433E+00 18528   0.228E+01    0.727E+01
DAV:   9    -0.562311582279E+03    0.68073E+00   -0.76597E+00 18976   0.139E+01    0.591E+01
DAV:  10    -0.562580168210E+03   -0.26859E+00   -0.56482E+00 18928   0.112E+01    0.256E+01
DAV:  11    -0.562650240959E+03   -0.70073E-01   -0.12023E+00 18872   0.739E+00    0.167E+01
DAV:  12    -0.562685757874E+03   -0.35517E-01   -0.28654E-01 18920   0.310E+00    0.358E+00
DAV:  13    -0.562692413560E+03   -0.66557E-02   -0.12720E-01 19128   0.181E+00    0.382E+00
DAV:  14    -0.562696741433E+03   -0.43279E-02   -0.64921E-02 19248   0.117E+00    0.306E+00
DAV:  15    -0.562700573552E+03   -0.38321E-02   -0.36449E-02 19216   0.898E-01    0.129E+00
DAV:  16    -0.562702712735E+03   -0.21392E-02   -0.20727E-02 19264   0.642E-01    0.416E-01
DAV:  17    -0.562704046758E+03   -0.13340E-02   -0.13601E-02 19264   0.517E-01    0.101E-01
DAV:  18    -0.562704915309E+03   -0.86855E-03   -0.86696E-03 19264   0.408E-01    0.604E-02
DAV:  19    -0.562705508074E+03   -0.59277E-03   -0.57398E-03 19248   0.333E-01    0.824E-02
DAV:  20    -0.562705910551E+03   -0.40248E-03   -0.39530E-03 19256   0.266E-01    0.435E-02
DAV:  21    -0.562706180918E+03   -0.27037E-03   -0.26738E-03 19248   0.224E-01    0.377E-02
DAV:  22    -0.562706360779E+03   -0.17986E-03   -0.17792E-03 19200   0.179E-01    0.715E-02
DAV:  23    -0.562706476543E+03   -0.11576E-03   -0.11748E-03 19144   0.145E-01    0.518E-02
DAV:  24    -0.562706550125E+03   -0.73581E-04   -0.73565E-04 18792   0.117E-01    0.383E-02
DAV:  25    -0.562706597972E+03   -0.47847E-04   -0.48813E-04 18040   0.930E-02    0.291E-02
DAV:  26    -0.562706628858E+03   -0.30886E-04   -0.32149E-04 16480   0.809E-02    0.104E-02
DAV:  27    -0.562706648003E+03   -0.19146E-04   -0.19470E-04 14072   0.651E-02    0.515E-03
DAV:  28    -0.562706659742E+03   -0.11739E-04   -0.11857E-04 11920   0.497E-02    0.377E-03
DAV:  29    -0.562706666924E+03   -0.71823E-05   -0.71821E-05 10700   0.443E-02
   1 F= -.56270667E+03 E0= -.56270667E+03  d E =-.284576E-37  mag=    14.0000

S765, as DFT relaxed it:
P-1; a 7.363, b 7.410, c 18.246, α 82.0, β 84.0, γ 88.0
Gd 2i 0.231 0.430 0.230
Ho 2i 0.552 0.723 0.553
Sc 2i 0.493 0.752 0.998
Sn 2i 0.184 0.148 0.749
Br 2i 0.098 0.702 0.325
Br 2i 0.449 0.719 0.145
Br 2i 0.044 0.361 0.850
Br 2i 0.836 0.809 0.629
Br 2i 0.504 0.790 0.850
Br 2i 0.570 0.450 0.308
Br 2i 0.007 0.157 0.185
Br 2i 0.256 0.561 0.505
Br 2i 0.675 0.967 0.426
Br 2i 0.752 0.501 0.995
Br 2i 0.247 0.016 0.996
Gd has 7 Br at 2.89–3.02 Å; Ho has 6 Br at 2.74–2.83 Å; Sc has 6 Br at 2.62–2.66 Å; Sn has 3 Br at 2.69–2.76 Å.

The relaxation of S765 on the coarser k-mesh, printed by the script:
step   energy/eV  volume/Å³  force/(eV/Å)  pressure/GPa  cycles
   1  -562.37689    970.892        0.1643         0.419      32
   2  -562.37694    990.429        0.1663         0.074      23
   3  -562.39669    980.095        0.0179         0.005      23

VASP's OSZICAR for S765, on the final 3×3×2 k-mesh:
       N       E                     dE             d eps       ncg     rms          rms(c)
DAV:   1     0.326648435383E+04    0.32665E+04   -0.10237E+05 12172   0.435E+03
DAV:   2     0.563472239069E+03   -0.27030E+04   -0.24843E+04 13526   0.130E+03
DAV:   3    -0.362825092225E+03   -0.92630E+03   -0.87663E+03 13520   0.457E+02
DAV:   4    -0.576064770406E+03   -0.21324E+03   -0.20271E+03 13404   0.252E+02
DAV:   5    -0.613837075301E+03   -0.37772E+02   -0.37170E+02 13596   0.105E+02
DAV:   6    -0.620662948394E+03   -0.68259E+01   -0.67202E+01 13600   0.542E+01    0.141E+02
DAV:   7    -0.563151927664E+03    0.57511E+02   -0.42870E+01 12768   0.533E+01    0.751E+01
DAV:   8    -0.562855849046E+03    0.29608E+00   -0.10955E+01 13136   0.231E+01    0.723E+01
DAV:   9    -0.562252891944E+03    0.60296E+00   -0.65503E+00 13528   0.131E+01    0.600E+01
DAV:  10    -0.562255506491E+03   -0.26145E-02   -0.62463E+00 13304   0.114E+01    0.209E+01
DAV:  11    -0.562392972521E+03   -0.13747E+00   -0.14501E+00 13188   0.722E+00    0.154E+01
DAV:  12    -0.562427310903E+03   -0.34338E-01   -0.35550E-01 13448   0.356E+00    0.180E+00
DAV:  13    -0.562430229884E+03   -0.29190E-02   -0.14564E-01 13544   0.186E+00    0.307E+00
DAV:  14    -0.562432440974E+03   -0.22111E-02   -0.66652E-02 13600   0.127E+00    0.197E+00
DAV:  15    -0.562435271097E+03   -0.28301E-02   -0.40554E-02 13512   0.920E-01    0.701E-01
DAV:  16    -0.562437291006E+03   -0.20199E-02   -0.22743E-02 13600   0.699E-01    0.169E-01
DAV:  17    -0.562438320156E+03   -0.10291E-02   -0.13534E-02 13576   0.526E-01    0.106E-01
DAV:  18    -0.562439007423E+03   -0.68727E-03   -0.88348E-03 13600   0.423E-01    0.771E-02
DAV:  19    -0.562439451692E+03   -0.44427E-03   -0.57105E-03 13600   0.350E-01    0.100E-01
DAV:  20    -0.562439822259E+03   -0.37057E-03   -0.41060E-03 13600   0.274E-01    0.523E-02
DAV:  21    -0.562440067840E+03   -0.24558E-03   -0.26339E-03 13544   0.233E-01    0.240E-02
DAV:  22    -0.562440243952E+03   -0.17611E-03   -0.17942E-03 13496   0.175E-01    0.627E-02
DAV:  23    -0.562440363170E+03   -0.11922E-03   -0.12033E-03 13440   0.156E-01    0.361E-02
DAV:  24    -0.562440444822E+03   -0.81653E-04   -0.81857E-04 13200   0.113E-01    0.311E-02
DAV:  25    -0.562440502035E+03   -0.57212E-04   -0.57349E-04 12788   0.103E-01    0.339E-02
DAV:  26    -0.562440538821E+03   -0.36787E-04   -0.37428E-04 11288   0.782E-02    0.333E-02
DAV:  27    -0.562440562793E+03   -0.23972E-04   -0.24125E-04 10236   0.676E-02    0.337E-02
DAV:  28    -0.562440576841E+03   -0.14048E-04   -0.14379E-04  8696   0.528E-02    0.353E-02
DAV:  29    -0.562440584760E+03   -0.79181E-05   -0.82451E-05  7464   0.456E-02
   1 F= -.56244058E+03 E0= -.56244058E+03  d E =-.134196E-33  mag=    14.0000

S822, as DFT relaxed it:
P1; a 7.299, b 7.333, c 10.237, α 91.8, β 101.0, γ 109.5
Gd 0.536 0.534 0.925
Ho 0.452 0.701 0.530
Sc 0.025 0.495 0.062
Sn 0.403 0.143 0.310
Br 0.672 0.478 0.456
Br 0.217 0.931 0.505
Br 0.266 0.407 0.674
Br 0.183 0.244 0.990
Br 0.884 0.770 0.124
Br 0.673 0.251 0.080
Br 0.689 0.978 0.396
Br 0.351 0.770 0.040
Br 0.845 0.475 0.812
Br 0.658 0.878 0.778
Br 0.148 0.446 0.319
Gd has 7 Br at 2.84–2.97 Å; Ho has 6 Br at 2.73–2.87 Å; Sc has 6 Br at 2.61–2.69 Å; Sn has 4 Br at 2.75–3.30 Å (uncounted ones from 3.35).

The relaxation of S822 on the coarser k-mesh, printed by the script:
step   energy/eV  volume/Å³  force/(eV/Å)  pressure/GPa  cycles
   1  -281.18454    500.141        0.1384         0.416      24
   2  -281.18425    510.201        0.1382         0.092      21
   3   -281.1946    504.477        0.0135         0.019      17

VASP's OSZICAR for S822, on the final 4×4×3 k-mesh:
       N       E                     dE             d eps       ncg     rms          rms(c)
DAV:   1     0.155918577337E+04    0.15592E+04   -0.52954E+04 13416   0.424E+03
DAV:   2     0.101644209540E+03   -0.14575E+04   -0.13635E+04 17110   0.118E+03
DAV:   3    -0.266825228540E+03   -0.36847E+03   -0.34981E+03 17344   0.300E+02
DAV:   4    -0.308010799893E+03   -0.41186E+02   -0.40568E+02 17680   0.106E+02
DAV:   5    -0.310887984168E+03   -0.28772E+01   -0.28395E+01 17040   0.328E+01
DAV:   6    -0.311233739500E+03   -0.34576E+00   -0.34229E+00 16736   0.110E+01    0.713E+01
DAV:   7    -0.281825084856E+03    0.29409E+02   -0.14509E+01 14536   0.431E+01    0.466E+01
DAV:   8    -0.281357091222E+03    0.46799E+00   -0.45281E+00 17272   0.217E+01    0.539E+01
DAV:   9    -0.281824819012E+03   -0.46773E+00   -0.94989E-01 15992   0.671E+00    0.745E+01
DAV:  10    -0.281048276965E+03    0.77654E+00   -0.63740E+00 15328   0.201E+01    0.317E+01
DAV:  11    -0.281164628120E+03   -0.11635E+00   -0.13441E+00 16610   0.864E+00    0.376E+01
DAV:  12    -0.281206682746E+03   -0.42055E-01   -0.22498E-01 16176   0.351E+00    0.168E+01
DAV:  13    -0.281200797754E+03    0.58850E-02   -0.64194E-02 17188   0.154E+00    0.122E+01
DAV:  14    -0.281195851323E+03    0.49464E-02   -0.26125E-02 17424   0.105E+00    0.699E+00
DAV:  15    -0.281194405892E+03    0.14454E-02   -0.13509E-02 17466   0.694E-01    0.345E+00
DAV:  16    -0.281194863524E+03   -0.45763E-03   -0.48541E-03 17536   0.345E-01    0.863E-01
DAV:  17    -0.281195035866E+03   -0.17234E-03   -0.17083E-03 17520   0.173E-01    0.184E-01
DAV:  18    -0.281195114117E+03   -0.78251E-04   -0.78029E-04 17472   0.111E-01    0.929E-02
DAV:  19    -0.281195173743E+03   -0.59626E-04   -0.42405E-04 17438   0.804E-02    0.563E-02
DAV:  20    -0.281195204387E+03   -0.30644E-04   -0.20499E-04 15184   0.494E-02    0.665E-02
DAV:  21    -0.281195222191E+03   -0.17804E-04   -0.10434E-04 11918   0.382E-02    0.724E-03
DAV:  22    -0.281195230595E+03   -0.84036E-05   -0.60628E-05 10124   0.329E-02    0.136E-02
DAV:  23    -0.281195233770E+03   -0.31748E-05   -0.30695E-05  8488   0.264E-02
   1 F= -.28119523E+03 E0= -.28119523E+03  d E =-.663161E-11  mag=     7.0000
